# The removal of one atom for F2-2: Zn3Ga8Co

Its self-consistent runs, the preliminary ones and those for corrections included. Energies and band edges depend on the cutoff and k-points, and different programs and functionals share no zero
| Program | Functional | Cutoff (eV) | Cell | Å³/atom | k-points | Energy (eV) | Pressure (GPa) | Largest force (eV/Å) |
| --- | --- | --- | --- | --- | --- | --- | --- | --- |
| VASP | r2scan+rvv10 | 600 | Co2Zn5Ga16 | 16.506 | 13 | −246.89812 | −0.051 | 0.2410 |
| VASP | r2scan+rvv10 (spin) | 600 | Co2Zn5Ga16 | 16.506 | 13 | −246.89807 | −0.120 | 0.2389 |
| VASP | r2scan+rvv10 (spin) | 600 | Co2Zn5Ga16 | 16.506 | 13 | −246.89809 | −0.081 | 0.2407 |
| VASP | r2scan+rvv10 | 600 | Co2Zn5Ga16 | 16.479 | 13 | −247.00926 | −0.061 | 0.0192 |
| VASP | r2scan+rvv10 | 600 | Co2Zn5Ga16 | 16.598 | 13 | −246.14814 | 3.850 | 1.5449 |
| VASP | r2scan+rvv10 (spin) | 600 | Co2Zn5Ga16 | 16.598 | 13 | −246.14627 | 0.303 | 1.4829 |
| VASP | r2scan+rvv10 | 600 | Co2Zn5Ga16 | 16.497 | 13 | −247.01005 | −0.128 | 0.0251 |
| VASP | r2scan+rvv10 | 600 | Co2Zn5Ga16 | 16.456 | 13 | −247.01158 | 0.014 | 0.0168 |
| VASP | r2scan+rvv10 | 600 | Co2Zn5Ga16 | 16.456 | 42 | −246.90813 | 0.261 | 0.0702 |
| VASP | r2scan+rvv10 | 600 | Co2Zn6Ga16 | 16.316 | 13 | −255.62585 | −0.064 | 0.0128 |
| VASP | r2scan+rvv10 | 600 | Co2Zn6Ga16 | 16.316 | 42 | −255.50904 | 0.095 | 0.1035 |
| VASP | r2scan+rvv10 | 600 | Co2Zn6Ga16 | 16.349 | 13 | −255.62244 | −0.131 | 0.0144 |
| VASP | r2scan+rvv10 | 600 | Co2Zn6Ga16 | 16.349 | 42 | −255.50920 | −0.061 | 0.1102 |
